# More states and competing phases in DFT: Y2V4Cu3O16

DFT here is VASP in r²SCAN+rVV10.

VCuO3, as DFT relaxed it:
R-3; a 4.917, b 4.917, c 13.963, α 90.0, β 90.0, γ 120.0
V 6c 0.333 0.667 0.312
Cu 6c 0.667 0.333 0.192
O 18f 0.675 0.703 0.257
V has 6 O at 1.77–2.06 Å; Cu has 6 O at 2.01–2.22 Å; V–V contacts of 2.90 Å.

The relaxation of VCuO3 on the coarser k-mesh, printed by the script:
step   energy/eV  volume/Å³  force/(eV/Å)  pressure/GPa  cycles
   1  -107.03174     98.721        0.2336        -3.342      34
   2  -107.04984     97.243        0.0445         0.343      15
   3   -107.0505     97.408        0.0096         0.233      17
   4   -107.0505     97.554        0.0047        -0.466      19
   5  -107.05065     97.449        0.0054         0.104      19

VASP's OSZICAR for VCuO3, on the final 6×6×5 k-mesh:
       N       E                     dE             d eps       ncg     rms          rms(c)
DAV:   1    -0.111064871111E+03   -0.11106E+03   -0.14503E+01 16124   0.775E+01    0.185E+01
DAV:   2    -0.143952938233E+03   -0.32888E+02   -0.13877E+02 16236   0.158E+02    0.916E+01
DAV:   3    -0.108194444098E+03    0.35758E+02   -0.72931E+01 17180   0.160E+02    0.970E+00
DAV:   4    -0.108484557868E+03   -0.29011E+00   -0.29331E+00 16651   0.225E+01    0.891E+00
DAV:   5    -0.107617021575E+03    0.86754E+00   -0.64977E-01 17044   0.154E+01    0.599E+00
DAV:   6    -0.107383907951E+03    0.23311E+00   -0.25763E-01 17868   0.635E+00    0.467E+00
DAV:   7    -0.107339706602E+03    0.44201E-01   -0.27067E-02 15980   0.190E+00    0.438E+00
DAV:   8    -0.107157241390E+03    0.18247E+00   -0.11662E-01 17347   0.536E+00    0.290E+00
DAV:   9    -0.107047861875E+03    0.10938E+00   -0.36302E-01 17380   0.808E+00    0.849E-01
DAV:  10    -0.107093078957E+03   -0.45217E-01   -0.18791E-01 17628   0.528E+00    0.183E+00
DAV:  11    -0.107049665236E+03    0.43414E-01   -0.14058E-01 16908   0.534E+00    0.351E-01
DAV:  12    -0.107053664154E+03   -0.39989E-02   -0.19836E-02 17332   0.110E+00    0.624E-01
DAV:  13    -0.107051064394E+03    0.25998E-02   -0.22029E-02 16180   0.189E+00    0.211E-01
DAV:  14    -0.107050736399E+03    0.32799E-03   -0.31087E-03 16420   0.618E-01    0.831E-02
DAV:  15    -0.107050731036E+03    0.53634E-05   -0.42174E-04 13796   0.258E-01    0.741E-02
DAV:  16    -0.107050739582E+03   -0.85459E-05   -0.75136E-05 16108   0.849E-02    0.852E-02
DAV:  17    -0.107050697429E+03    0.42152E-04   -0.33646E-05  9244   0.814E-02    0.515E-02
DAV:  18    -0.107050686928E+03    0.10501E-04   -0.60855E-06  6404   0.450E-02    0.440E-02
DAV:  19    -0.107050675529E+03    0.11399E-04   -0.33668E-05 10964   0.726E-02    0.199E-02
DAV:  20    -0.107050672159E+03    0.33699E-05   -0.17276E-05  8948   0.488E-02    0.626E-03
DAV:  21    -0.107050672269E+03   -0.11006E-06   -0.16305E-06  5220   0.269E-02
   1 F= -.10705067E+03 E0= -.10705067E+03  d E =-.221611E-48

V2Cu3O8, as DFT relaxed it:
P21/c; a 6.227, b 7.921, c 6.308, α 90.0, β 111.0, γ 90.0
V 4e 0.254 0.618 0.643
Cu 2c 0.000 0.000 0.500
Cu 4e 0.736 0.743 0.607
O 4e 0.019 0.761 0.539
O 4e 0.752 0.502 0.578
O 4e 0.767 0.990 0.640
O 4e 0.505 0.727 0.738
V has 4 O at 1.67–1.78 Å; Cu has 4 or 5 O at 1.90–2.27 Å.

The relaxation of V2Cu3O8 on the coarser k-mesh, printed by the script:
step   energy/eV  volume/Å³  force/(eV/Å)  pressure/GPa  cycles
   1  -264.16087     291.45        0.3631         -1.65      23
   2  -264.14305    285.661        0.3569        -0.178      14
   3  -264.18908    289.636         0.064         0.096      15
   4  -264.19216    290.511        0.0328        -0.066      16

VASP's OSZICAR for V2Cu3O8, on the final 4×4×3 k-mesh:
       N       E                     dE             d eps       ncg     rms          rms(c)
DAV:   1     0.497081548136E+04    0.49708E+04   -0.10511E+05 11728   0.215E+03
DAV:   2     0.721384094539E+03   -0.42494E+04   -0.40949E+04 15456   0.107E+03
DAV:   3    -0.225385057170E+03   -0.94677E+03   -0.88453E+03 21344   0.534E+02
DAV:   4    -0.385072327740E+03   -0.15969E+03   -0.14936E+03 22080   0.287E+02
DAV:   5    -0.406942441694E+03   -0.21870E+02   -0.21029E+02 22080   0.104E+02
DAV:   6    -0.410335934977E+03   -0.33935E+01   -0.32892E+01 22080   0.484E+01    0.628E+01
DAV:   7    -0.269218056998E+03    0.14112E+03   -0.11978E+02 20056   0.117E+02    0.494E+01
DAV:   8    -0.263945093655E+03    0.52730E+01   -0.64277E+01 21440   0.754E+01    0.384E+01
DAV:   9    -0.265679667900E+03   -0.17346E+01   -0.11498E+01 17672   0.777E+01    0.332E+01
DAV:  10    -0.264269554782E+03    0.14101E+01   -0.24281E+00 21448   0.213E+01    0.129E+01
DAV:  11    -0.264453909283E+03   -0.18435E+00   -0.26008E+00 21488   0.225E+01    0.685E+00
DAV:  12    -0.264203237952E+03    0.25067E+00   -0.69373E-01 18824   0.155E+01    0.353E+00
DAV:  13    -0.264239512199E+03   -0.36274E-01   -0.64782E-02 19728   0.476E+00    0.325E+00
DAV:  14    -0.264204648112E+03    0.34864E-01   -0.64364E-02 21328   0.342E+00    0.141E+00
DAV:  15    -0.264194393057E+03    0.10255E-01   -0.44466E-02 21136   0.300E+00    0.376E-01
DAV:  16    -0.264193943189E+03    0.44987E-03   -0.68100E-03 20504   0.926E-01    0.373E-01
DAV:  17    -0.264193483672E+03    0.45952E-03   -0.27591E-03 21264   0.396E-01    0.197E-01
DAV:  18    -0.264193335716E+03    0.14796E-03   -0.26616E-04 19840   0.233E-01    0.140E-01
DAV:  19    -0.264193265115E+03    0.70600E-04   -0.49198E-04 20376   0.161E-01    0.487E-02
DAV:  20    -0.264193262633E+03    0.24818E-05   -0.37857E-05 12432   0.819E-02
   1 F= -.26419326E+03 E0= -.26419326E+03  d E =-.246081E-18  mag=     6.0003

Cu2O, as DFT relaxed it:
Pn-3m (origin choice 1); a 4.235, b 4.235, c 4.235, α 90.0, β 90.0, γ 90.0
Cu 4c 0.250 0.250 0.750
O 2a 0.500 0.500 0.500
Cu has 2 O at 1.83 Å.

The relaxation of Cu2O on the coarser k-mesh, printed by the script:
step  energy/eV  volume/Å³  force/(eV/Å)  pressure/GPa  cycles
   1  -56.64643      76.29             0        -0.741      10
   2  -56.64732     75.835             0         0.215      14
   3  -56.64708     75.937             0         -0.15      14

VASP's OSZICAR for Cu2O, on the final 6×6×6 k-mesh:
       N       E                     dE             d eps       ncg     rms          rms(c)
DAV:   1    -0.567648506092E+02   -0.56765E+02   -0.11329E+00  2112   0.102E+01    0.436E+00
DAV:   2    -0.566947140267E+02    0.70137E-01   -0.99905E-01  2544   0.120E+01    0.218E+00
DAV:   3    -0.566586656705E+02    0.36048E-01   -0.18440E-01  2448   0.639E+00    0.559E-01
DAV:   4    -0.566584491670E+02    0.21650E-03   -0.94149E-03  2768   0.111E+00    0.275E-01
DAV:   5    -0.566588590326E+02   -0.40987E-03   -0.18225E-03  2912   0.482E-01    0.116E-01
DAV:   6    -0.566586872778E+02    0.17175E-03   -0.25945E-04  3056   0.204E-01    0.390E-02
DAV:   7    -0.566586913554E+02   -0.40776E-05   -0.12504E-04  3216   0.101E-01    0.256E-02
DAV:   8    -0.566586851844E+02    0.61710E-05   -0.14138E-05  2944   0.515E-02    0.606E-03
DAV:   9    -0.566586845620E+02    0.62239E-06   -0.24616E-06  2048   0.101E-02
   1 F= -.56658685E+02 E0= -.56658685E+02  d E =-.101000E-28

V6O13, as DFT relaxed it:
C2/m; a 11.835, b 3.653, c 10.093, α 90.0, β 100.7, γ 90.0
V 4i 0.790 0.500 0.637
V 4i 0.588 0.000 0.637
V 4i 0.647 0.000 0.999
O 4i 0.614 0.000 0.804
O 4i 0.823 0.500 0.802
O 4i 0.937 0.500 0.592
O 4i 0.620 0.500 0.614
O 4i 0.748 0.500 0.407
O 2b 0.000 0.500 0.000
O 4i 0.680 0.500 0.001
V has 5 or 6 O at 1.64–2.07 Å, not counting any longer bonds.

The relaxation of V6O13 on the coarser k-mesh, printed by the script:
step   energy/eV  volume/Å³  force/(eV/Å)  pressure/GPa  cycles
   1  -219.86629    216.812        0.8642        -3.032       5
   2  -219.93059    214.134        0.3429        -0.102      12
   3  -219.93848    213.897        0.0935         0.404      14
   4  -219.94083    214.197         0.079         0.156      14
   5  -219.94161    214.443        0.0434        -0.022      13
   6  -219.94162    214.443        0.0439        -0.075      28
   7  -219.94178     214.37        0.0257         0.047      15
   8  -219.94188    214.409        0.0054        -0.005      16
   9  -219.93225    214.409        0.0151         -0.06      40
  10  -219.93228    214.343        0.0054         0.112      17

VASP's OSZICAR for V6O13, on the final 10×6×4 k-mesh:
       N       E                     dE             d eps       ncg     rms          rms(c)
DAV:   1    -0.219942075579E+03   -0.21994E+03   -0.13864E-04 75505   0.104E-01    0.191E-02
DAV:   2    -0.219942074038E+03    0.15412E-05   -0.75337E-06 49190   0.380E-02    0.108E-02
DAV:   3    -0.219942073399E+03    0.63888E-06   -0.26465E-06 45290   0.246E-02    0.325E-03
DAV:   4    -0.219942073506E+03   -0.10643E-06   -0.13393E-06 41510   0.196E-02    0.269E-03
DAV:   5    -0.219942073624E+03   -0.11825E-06   -0.89384E-07 38890   0.134E-02
   1 F= -.21994207E+03 E0= -.21993229E+03  d E =-.195750E-01  mag=     4.0000

V2CuO6, as DFT relaxed it:
P-1; a 3.524, b 4.834, c 6.421, α 69.1, β 87.3, γ 70.6
V 2i 0.175 0.620 0.153
Cu 1b 0.000 0.000 0.500
O 2i 0.022 0.946 0.221
O 2i 0.287 0.313 0.391
O 2i 0.313 0.385 0.932
V has 5 O at 1.66–2.07 Å, not counting any longer bonds; Cu has 4 O at 1.89–2.00 Å.

The relaxation of V2CuO6 on the coarser k-mesh, printed by the script:
step  energy/eV  volume/Å³  force/(eV/Å)  pressure/GPa  cycles
   1  -96.23703     98.039        0.5163         -3.35      21
   2  -96.24188     96.075        0.4437        -2.042      13
   3  -96.25669     96.201        0.0913         0.112      13
   4  -96.25784     96.063        0.0106         0.235      13

VASP's OSZICAR for V2CuO6, on the final 7×6×4 k-mesh:
       N       E                     dE             d eps       ncg     rms          rms(c)
DAV:   1     0.164487283108E+04    0.16449E+04   -0.37991E+04 19328   0.204E+03
DAV:   2     0.156459469084E+03   -0.14884E+04   -0.14217E+04 25153   0.108E+03
DAV:   3    -0.127352325073E+03   -0.28381E+03   -0.26602E+03 32605   0.464E+02
DAV:   4    -0.154371679089E+03   -0.27019E+02   -0.26307E+02 34632   0.176E+02
DAV:   5    -0.155434779582E+03   -0.10631E+01   -0.10390E+01 33344   0.305E+01
DAV:   6    -0.155494189985E+03   -0.59410E-01   -0.58437E-01 34288   0.798E+00    0.396E+01
DAV:   7    -0.994634270255E+02    0.56031E+02   -0.33017E+01 31976   0.112E+02    0.251E+01
DAV:   8    -0.981818491547E+02    0.12816E+01   -0.26298E+01 33712   0.947E+01    0.222E+01
DAV:   9    -0.965200915117E+02    0.16618E+01   -0.81942E+00 33640   0.788E+01    0.187E+01
DAV:  10    -0.965223332689E+02   -0.22418E-02   -0.10749E+00 34224   0.128E+01    0.127E+01
DAV:  11    -0.963903068087E+02    0.13203E+00   -0.17617E+00 32720   0.313E+01    0.590E+00
DAV:  12    -0.962586845828E+02    0.13162E+00   -0.57881E-01 33008   0.199E+01    0.243E+00
DAV:  13    -0.962581269395E+02    0.55764E-03   -0.44750E-02 33488   0.400E+00    0.206E+00
DAV:  14    -0.962634255373E+02   -0.52986E-02   -0.15364E-02 34944   0.228E+00    0.135E+00
DAV:  15    -0.962621384412E+02    0.12871E-02   -0.14719E-02 33480   0.138E+00    0.655E-01
DAV:  16    -0.962573206766E+02    0.48178E-02   -0.56108E-03 32832   0.190E+00    0.253E-01
DAV:  17    -0.962569855577E+02    0.33512E-03   -0.31629E-03 33520   0.109E+00    0.124E-01
DAV:  18    -0.962569210172E+02    0.64541E-04   -0.19735E-04 31904   0.219E-01    0.505E-02
DAV:  19    -0.962569025931E+02    0.18424E-04   -0.97157E-05 32584   0.183E-01    0.232E-02
DAV:  20    -0.962569051024E+02   -0.25092E-05   -0.92263E-06 13096   0.615E-02
   1 F= -.96256905E+02 E0= -.96256905E+02  d E =-.816851E-54  mag=     0.9998

VO2, as DFT relaxed it:
P42/mnm; a 4.529, b 4.529, c 2.826, α 90.0, β 90.0, γ 90.0
V 2b 0.000 0.000 0.500
O 4g 0.700 0.700 0.500
V has 6 O at 1.91–1.92 Å; V–V contacts of 2.83 Å.

The relaxation of VO2 on the coarser k-mesh, printed by the script:
step  energy/eV  volume/Å³  force/(eV/Å)  pressure/GPa  cycles
   1   -70.8206     58.751        0.0081        -3.269      24
   2  -70.82865     57.978        0.0205        -0.143      11
   3  -70.82876     57.958        0.0141         0.106      12
   4  -70.82875     57.966        0.0004        -0.022      12

VASP's OSZICAR for VO2, on the final 12×7×7 k-mesh:
       N       E                     dE             d eps       ncg     rms          rms(c)
DAV:   1     0.103378279095E+04    0.10338E+04   -0.28237E+04 21722   0.201E+03
DAV:   2     0.349279140558E+02   -0.99885E+03   -0.93655E+03 24716   0.106E+03
DAV:   3    -0.105545122274E+03   -0.14047E+03   -0.13057E+03 31932   0.407E+02
DAV:   4    -0.114070155269E+03   -0.85250E+01   -0.82978E+01 32816   0.120E+02
DAV:   5    -0.114373477330E+03   -0.30332E+00   -0.29553E+00 31480   0.198E+01
DAV:   6    -0.114390033693E+03   -0.16556E-01   -0.16357E-01 32128   0.418E+00    0.306E+01
DAV:   7    -0.744908575265E+02    0.39899E+02   -0.17748E+01 29972   0.927E+01    0.173E+01
DAV:   8    -0.727595598941E+02    0.17313E+01   -0.24191E+01 33016   0.103E+02    0.193E+01
DAV:   9    -0.709694758345E+02    0.17901E+01   -0.52854E+00 31640   0.725E+01    0.118E+01
DAV:  10    -0.710701500844E+02   -0.10067E+00   -0.12240E+00 32544   0.192E+01    0.129E+01
DAV:  11    -0.717677846412E+02   -0.69763E+00   -0.29850E+00 31508   0.209E+01    0.838E+00
DAV:  12    -0.709839969194E+02    0.78379E+00   -0.18013E+00 31832   0.363E+01    0.408E+00
DAV:  13    -0.708922934010E+02    0.91704E-01   -0.30896E-01 32360   0.704E+00    0.188E+00
DAV:  14    -0.708672106910E+02    0.25083E-01   -0.91576E-02 31472   0.543E+00    0.163E+00
DAV:  15    -0.708452256321E+02    0.21985E-01   -0.14556E-02 32332   0.291E+00    0.994E-01
DAV:  16    -0.708378687659E+02    0.73569E-02   -0.12334E-02 31852   0.218E+00    0.384E-01
DAV:  17    -0.708369863763E+02    0.88239E-03   -0.23382E-03 32804   0.112E+00    0.125E-01
DAV:  18    -0.708369052572E+02    0.81119E-04   -0.60944E-04 31392   0.464E-01    0.692E-02
DAV:  19    -0.708369127456E+02   -0.74884E-05   -0.16579E-04 32312   0.311E-01    0.281E-02
DAV:  20    -0.708369099599E+02    0.27858E-05   -0.23971E-05 26544   0.998E-02    0.142E-02
DAV:  21    -0.708369064238E+02    0.35360E-05   -0.47010E-06 15208   0.427E-02    0.117E-02
DAV:  22    -0.708369094153E+02   -0.29915E-05   -0.83290E-06 20860   0.902E-02    0.104E-02
DAV:  23    -0.708369070708E+02    0.23446E-05   -0.19223E-06 12612   0.503E-02    0.669E-03
DAV:  24    -0.708369074053E+02   -0.33449E-06   -0.23907E-06 13180   0.228E-02
   1 F= -.70836907E+02 E0= -.70830009E+02  d E =-.137975E-01  mag=     2.0000

V6Cu11O26, as DFT relaxed it:
P-1; a 7.962, b 8.067, c 8.206, α 106.1, β 107.2, γ 90.9
V 2i 0.730 0.412 0.066
V 2i 0.926 0.810 0.562
V 2i 0.434 0.097 0.246
Cu 2i 0.863 0.208 0.743
Cu 2i 0.130 0.378 0.141
Cu 2i 0.719 0.421 0.494
Cu 2i 0.494 0.298 0.664
Cu 2i 0.276 0.160 0.856
Cu 1a 0.000 0.000 0.000
O 2i 0.611 0.046 0.181
O 2i 0.288 0.569 0.733
O 2i 0.472 0.666 0.086
O 2i 0.268 0.595 0.276
O 2i 0.759 0.877 0.926
O 2i 0.884 0.269 0.009
O 2i 0.823 0.620 0.076
O 2i 0.622 0.055 0.675
O 2i 0.979 0.998 0.752
O 2i 0.515 0.706 0.577
O 2i 0.096 0.787 0.479
O 2i 0.894 0.631 0.631
O 2i 0.743 0.817 0.390
V has 4 O at 1.65–1.81 Å; Cu has 4 to 6 O at 1.87–2.37 Å.

The relaxation of V6Cu11O26 on the coarser k-mesh, printed by the script:
step   energy/eV  volume/Å³  force/(eV/Å)  pressure/GPa  cycles
   1  -431.16411    510.038        0.7239        -4.894      22
   2  -431.39262    499.885         0.735        -3.719      14
   3  -431.59783      488.3        0.4107        -1.386      14
   4  -431.62391    480.808        0.1737        -0.098      15
   5  -431.65369     479.07         0.131         0.152      14
   6  -431.65066    481.216        0.1346           0.1      15
   7   -431.6669    480.984        0.0287        -0.074      16

VASP's OSZICAR for V6Cu11O26, on the final 3×3×3 k-mesh:
       N       E                     dE             d eps       ncg     rms          rms(c)
DAV:   1     0.815825784071E+04    0.81583E+04   -0.17403E+05 13552   0.217E+03
DAV:   2     0.121958000006E+04   -0.69387E+04   -0.66897E+04 17360   0.104E+03
DAV:   3    -0.322565993841E+03   -0.15421E+04   -0.14345E+04 24104   0.531E+02
DAV:   4    -0.610188329540E+03   -0.28762E+03   -0.26620E+03 25280   0.313E+02
DAV:   5    -0.656162636061E+03   -0.45974E+02   -0.43706E+02 25312   0.112E+02
DAV:   6    -0.664613464381E+03   -0.84508E+01   -0.81747E+01 25272   0.643E+01    0.787E+01
DAV:   7    -0.437929286941E+03    0.22668E+03   -0.19524E+02 22536   0.118E+02    0.673E+01
DAV:   8    -0.430041194923E+03    0.78881E+01   -0.11220E+02 24640   0.678E+01    0.498E+01
DAV:   9    -0.433959264757E+03   -0.39181E+01   -0.18489E+01 19376   0.752E+01    0.417E+01
DAV:  10    -0.431576272009E+03    0.23830E+01   -0.48281E+00 25008   0.253E+01    0.164E+01
DAV:  11    -0.432022888264E+03   -0.44662E+00   -0.45229E+00 24864   0.190E+01    0.789E+00
DAV:  12    -0.431744268400E+03    0.27862E+00   -0.11694E+00 20432   0.146E+01    0.509E+00
DAV:  13    -0.431717618292E+03    0.26650E-01   -0.14556E-01 24208   0.323E+00    0.375E+00
DAV:  14    -0.431699967102E+03    0.17651E-01   -0.49636E-02 24696   0.159E+00    0.256E+00
DAV:  15    -0.431669827923E+03    0.30139E-01   -0.13408E-01 24168   0.322E+00    0.766E-01
DAV:  16    -0.431668317779E+03    0.15101E-02   -0.17143E-02 23176   0.104E+00    0.466E-01
DAV:  17    -0.431667409398E+03    0.90838E-03   -0.68645E-03 24456   0.824E-01    0.361E-01
DAV:  18    -0.431666961608E+03    0.44779E-03   -0.17074E-03 24392   0.460E-01    0.147E-01
DAV:  19    -0.431666991758E+03   -0.30150E-04   -0.58182E-04 22808   0.162E-01    0.828E-02
DAV:  20    -0.431667036366E+03   -0.44608E-04   -0.45544E-05 12688   0.947E-02    0.515E-02
DAV:  21    -0.431667040561E+03   -0.41947E-05   -0.24515E-05  9936   0.793E-02
   1 F= -.43166704E+03 E0= -.43166704E+03  d E =-.236858E-16  mag=    11.0000

V2Cu2O7, as DFT relaxed it:
P-1; a 5.029, b 5.777, c 9.303, α 99.3, β 97.0, γ 97.2
V 2i 0.711 0.268 0.302
V 2i 0.832 0.327 0.783
Cu 2i 0.719 0.852 0.995
Cu 2i 0.736 0.848 0.486
O 2i 0.418 0.826 0.349
O 2i 0.731 0.542 0.895
O 2i 0.950 0.126 0.880
O 2i 0.089 0.896 0.603
O 2i 0.441 0.318 0.382
O 2i 0.617 0.126 0.121
O 2i 0.101 0.448 0.690
V has 4 O at 1.66–1.82 Å; Cu has 4 O at 1.89–1.97 Å.

The relaxation of V2Cu2O7 on the coarser k-mesh, printed by the script:
step   energy/eV  volume/Å³  force/(eV/Å)  pressure/GPa  cycles
   1  -227.99343     274.72        0.5492        -3.319      22
   2  -228.08431    269.251        0.5558        -2.266      13
   3  -228.11779    259.405        0.2274         0.661      15
   4  -228.14135     260.04        0.1768         0.449      14
   5  -228.14018    263.941        0.1885        -0.606      13
   6   -228.1544    263.045        0.0943         0.052      15
   7  -228.15682    260.695        0.1587         0.342      14
   8  -228.16125    260.822        0.0976        -0.149      14
   9  -228.16841    262.561        0.0527         0.152      15
  10  -228.17275    261.742        0.0251        -0.023      15

VASP's OSZICAR for V2Cu2O7, on the final 5×4×3 k-mesh:
       N       E                     dE             d eps       ncg     rms          rms(c)
DAV:   1     0.431709380483E+04    0.43171E+04   -0.87586E+04 15404   0.210E+03
DAV:   2     0.661208313713E+03   -0.36559E+04   -0.35146E+04 20548   0.111E+03
DAV:   3    -0.191185755741E+03   -0.85239E+03   -0.79618E+03 28322   0.573E+02
DAV:   4    -0.337162629909E+03   -0.14598E+03   -0.13756E+03 28960   0.300E+02
DAV:   5    -0.356783598492E+03   -0.19621E+02   -0.18988E+02 29016   0.103E+02
DAV:   6    -0.359721145434E+03   -0.29375E+01   -0.28615E+01 28944   0.453E+01    0.599E+01
DAV:   7    -0.233165321809E+03    0.12656E+03   -0.96301E+01 26352   0.119E+02    0.441E+01
DAV:   8    -0.228324709118E+03    0.48406E+01   -0.64200E+01 28024   0.842E+01    0.345E+01
DAV:   9    -0.229275677276E+03   -0.95097E+00   -0.12447E+01 24032   0.845E+01    0.307E+01
DAV:  10    -0.228291513496E+03    0.98416E+00   -0.21403E+00 27976   0.196E+01    0.132E+01
DAV:  11    -0.228490378440E+03   -0.19886E+00   -0.23904E+00 28032   0.258E+01    0.725E+00
DAV:  12    -0.228186835785E+03    0.30354E+00   -0.64867E-01 25816   0.162E+01    0.375E+00
DAV:  13    -0.228210601941E+03   -0.23766E-01   -0.55863E-02 27960   0.365E+00    0.326E+00
DAV:  14    -0.228186890073E+03    0.23712E-01   -0.34234E-02 28024   0.281E+00    0.162E+00
DAV:  15    -0.228171955891E+03    0.14934E-01   -0.45176E-02 27536   0.353E+00    0.349E-01
DAV:  16    -0.228172042242E+03   -0.86352E-04   -0.58974E-03 26064   0.917E-01    0.333E-01
DAV:  17    -0.228171778008E+03    0.26423E-03   -0.31743E-03 28112   0.878E-01    0.209E-01
DAV:  18    -0.228171589812E+03    0.18820E-03   -0.46038E-04 26632   0.404E-01    0.978E-02
DAV:  19    -0.228171593249E+03   -0.34368E-05   -0.28227E-04 25544   0.113E-01    0.490E-02
DAV:  20    -0.228171593225E+03    0.23752E-07   -0.17702E-05 14032   0.813E-02
   1 F= -.22817159E+03 E0= -.22817159E+03  d E =-.101662E-30  mag=     4.0002

V4O9, as DFT relaxed it:
Pnma; a 17.520, b 3.620, c 9.350, α 90.0, β 90.0, γ 90.0
V 4c 0.419 0.750 0.042
V 4c 0.493 0.250 0.272
V 4c 0.314 0.250 0.454
V 4c 0.165 0.250 0.203
O 4c 0.948 0.250 0.450
O 4c 0.344 0.250 0.656
O 4c 0.588 0.250 0.158
O 4c 0.260 0.750 0.813
O 4c 0.169 0.250 0.584
O 4c 0.392 0.250 0.358
O 4c 0.024 0.250 0.726
O 4c 0.954 0.750 0.911
O 4c 0.298 0.750 0.509
V has 5 O at 1.58–1.99 Å, not counting any longer bonds.

The relaxation of V4O9 on the coarser k-mesh, printed by the script:
step   energy/eV  volume/Å³  force/(eV/Å)  pressure/GPa  cycles
   1  -594.33339    636.982        1.0944        -8.942      31
   2  -594.90721     624.55        0.8643        -6.603      14
   3  -595.43716    609.941        0.4426        -3.877      14
   4  -595.63929    594.273        0.1998        -0.045      13
   5  -595.64253    591.209        0.2511         0.475      13
   6  -595.66021    592.909        0.0494         0.025      13
   7  -595.65983    593.495        0.0463        -0.041      14
   8  -595.66208    593.055         0.009         0.032      14

VASP's OSZICAR for V4O9, on the final 9×4×2 k-mesh:
       N       E                     dE             d eps       ncg     rms          rms(c)
DAV:   1     0.127689135012E+05    0.12769E+05   -0.19695E+05 36342   0.224E+03
DAV:   2     0.237665780422E+04   -0.10392E+05   -0.99799E+04 48402   0.138E+03
DAV:   3    -0.217234427918E+03   -0.25939E+04   -0.23993E+04 62532   0.884E+02
DAV:   4    -0.854968503637E+03   -0.63773E+03   -0.60243E+03 64044   0.498E+02
DAV:   5    -0.950769831453E+03   -0.95801E+02   -0.93948E+02 63342   0.211E+02
DAV:   6    -0.965027228816E+03   -0.14257E+02   -0.13985E+02 63990   0.546E+01    0.943E+01
DAV:   7    -0.617341336161E+03    0.34769E+03   -0.19953E+02 57510   0.125E+02    0.523E+01
DAV:   8    -0.620884511642E+03   -0.35432E+01   -0.48848E+02 60507   0.141E+02    0.680E+01
DAV:   9    -0.643594007173E+03   -0.22709E+02   -0.81845E+01 62523   0.459E+01    0.780E+01
DAV:  10    -0.615921645582E+03    0.27672E+02   -0.15215E+01 62370   0.463E+01    0.583E+01
DAV:  11    -0.614424478265E+03    0.14972E+01   -0.33295E+00 61182   0.935E+00    0.569E+01
DAV:  12    -0.597181957043E+03    0.17243E+02   -0.25606E+01 61632   0.482E+01    0.393E+01
DAV:  13    -0.597302070523E+03   -0.12011E+00   -0.47413E+00 63063   0.159E+01    0.358E+01
DAV:  14    -0.598944480860E+03   -0.16424E+01   -0.11972E+00 62415   0.754E+00    0.361E+01
DAV:  15    -0.597924715945E+03    0.10198E+01   -0.69392E-01 60993   0.962E+00    0.338E+01
DAV:  16    -0.598348596623E+03   -0.42388E+00   -0.26582E-01 62136   0.389E+00    0.327E+01
DAV:  17    -0.598298912205E+03    0.49684E-01   -0.64703E-02 62010   0.233E+00    0.320E+01
DAV:  18    -0.597558300238E+03    0.74061E+00   -0.20510E-01 60930   0.477E+00    0.301E+01
DAV:  19    -0.597472335107E+03    0.85965E-01   -0.49098E-02 63684   0.150E+00    0.295E+01
DAV:  20    -0.597363264442E+03    0.10907E+00   -0.25554E-02 60534   0.112E+00    0.289E+01
DAV:  21    -0.597174802166E+03    0.18846E+00   -0.10714E-01 60489   0.251E+00    0.275E+01
DAV:  22    -0.596859186646E+03    0.31562E+00   -0.11732E-01 60507   0.283E+00    0.261E+01
DAV:  23    -0.596691759102E+03    0.16743E+00   -0.12780E-01 60786   0.300E+00    0.238E+01
DAV:  24    -0.596495195459E+03    0.19656E+00   -0.70234E-02 63342   0.186E+00    0.227E+01
DAV:  25    -0.596424711999E+03    0.70483E-01   -0.11159E-02 62289   0.635E-01    0.223E+01
DAV:  26    -0.596370095719E+03    0.54616E-01   -0.87882E-03 62028   0.387E-01    0.218E+01
DAV:  27    -0.596337543078E+03    0.32553E-01   -0.64742E-03 60255   0.394E-01    0.210E+01
DAV:  28    -0.596296175583E+03    0.41367E-01   -0.80386E-03 60273   0.406E-01    0.204E+01
DAV:  29    -0.596220218109E+03    0.75957E-01   -0.22141E-02 60264   0.915E-01    0.189E+01
DAV:  30    -0.596058124720E+03    0.16209E+00   -0.99460E-02 60489   0.208E+00    0.159E+01
DAV:  31    -0.595879965733E+03    0.17816E+00   -0.16780E-01 60642   0.289E+00    0.120E+01
DAV:  32    -0.595733805238E+03    0.14616E+00   -0.20550E-01 60588   0.327E+00    0.738E+00
DAV:  33    -0.595677840025E+03    0.55965E-01   -0.78002E-02 62073   0.186E+00    0.502E+00
DAV:  34    -0.595660624940E+03    0.17215E-01   -0.14142E-02 64062   0.763E-01    0.399E+00
DAV:  35    -0.595647099008E+03    0.13526E-01   -0.17442E-02 61146   0.685E-01    0.297E+00
DAV:  36    -0.595632914055E+03    0.14185E-01   -0.32363E-02 59796   0.139E+00    0.109E+00
DAV:  37    -0.595630879549E+03    0.20345E-02   -0.89647E-03 63801   0.526E-01    0.506E-01
DAV:  38    -0.595630368448E+03    0.51110E-03   -0.28434E-03 58203   0.250E-01    0.273E-01
DAV:  39    -0.595630248636E+03    0.11981E-03   -0.11341E-03 53991   0.148E-01    0.725E-02
DAV:  40    -0.595630270400E+03   -0.21764E-04   -0.28144E-04 47313   0.887E-02    0.567E-02
DAV:  41    -0.595630252832E+03    0.17568E-04   -0.28822E-05 29367   0.528E-02    0.468E-02
DAV:  42    -0.595630244933E+03    0.78984E-05   -0.17520E-05 26793   0.395E-02
   1 F= -.59563024E+03 E0= -.59561579E+03  d E =-.289085E-01  mag=     8.0009

V3O7, as DFT relaxed it:
C2/c; a 21.820, b 3.649, c 18.151, α 90.0, β 96.4, γ 90.0
V 8f 0.532 0.247 0.445
V 8f 0.805 0.183 0.561
V 8f 0.838 0.254 0.746
V 4e 0.000 0.190 0.750
V 8f 0.831 0.244 0.377
O 8f 0.606 0.255 0.434
O 8f 0.995 0.751 0.359
O 8f 0.671 0.254 0.731
O 8f 0.787 0.254 0.453
O 8f 0.792 0.747 0.166
O 8f 0.818 0.745 0.348
O 8f 0.589 0.249 0.270
O 4e 0.000 0.256 0.250
O 8f 0.693 0.237 0.937
O 8f 0.600 0.257 0.588
O 8f 0.975 0.750 0.525
V has 5 or 6 O at 1.57–2.02 Å, not counting any longer bonds.

The relaxation of V3O7 on the coarser k-mesh, printed by the script:
step   energy/eV  volume/Å³  force/(eV/Å)  pressure/GPa  cycles
   1  -679.24173    767.899        1.8345        -7.896      28
   2  -679.56023    754.251        1.8267        -6.998      16
   3  -679.98961     742.36        1.4394        -4.787      13
   4  -680.30013    729.893        0.6032        -2.215      13
   5  -680.38125    717.354        0.0802         0.216      13
   6   -680.3887      718.4        0.0621         0.115      13
   7  -680.39013     718.82        0.0343        -0.137      12
   8  -680.39049    718.066        0.0222        -0.037      12

VASP's OSZICAR for V3O7, on the final 7×2×2 k-mesh:
       N       E                     dE             d eps       ncg     rms          rms(c)
DAV:   1     0.143931154139E+05    0.14393E+05   -0.22529E+05 22240   0.221E+03
DAV:   2     0.268954869405E+04   -0.11704E+05   -0.11230E+05 30240   0.136E+03
DAV:   3    -0.255976448195E+03   -0.29455E+04   -0.27182E+04 38350   0.867E+02
DAV:   4    -0.987458720061E+03   -0.73148E+03   -0.69146E+03 39210   0.492E+02
DAV:   5    -0.109760325630E+04   -0.11014E+03   -0.10831E+03 38860   0.207E+02
DAV:   6    -0.111391427908E+04   -0.16311E+02   -0.16051E+02 39160   0.527E+01    0.104E+02
DAV:   7    -0.703635027833E+03    0.41028E+03   -0.23274E+02 35290   0.127E+02    0.576E+01
DAV:   8    -0.715806377303E+03   -0.12171E+02   -0.58633E+02 37130   0.145E+02    0.805E+01
DAV:   9    -0.739356553476E+03   -0.23550E+02   -0.10060E+02 37800   0.473E+01    0.884E+01
DAV:  10    -0.699260463376E+03    0.40096E+02   -0.22268E+01 37900   0.547E+01    0.623E+01
DAV:  11    -0.691991347818E+03    0.72691E+01   -0.67140E+00 37360   0.169E+01    0.578E+01
DAV:  12    -0.712766606465E+03   -0.20775E+02   -0.51092E+01 37310   0.497E+01    0.639E+01
DAV:  13    -0.696049643576E+03    0.16717E+02   -0.27645E+01 37890   0.429E+01    0.498E+01
DAV:  14    -0.691418526704E+03    0.46311E+01   -0.57178E+00 37920   0.141E+01    0.463E+01
DAV:  15    -0.686932765801E+03    0.44858E+01   -0.34520E+00 37270   0.132E+01    0.427E+01
DAV:  16    -0.685628535814E+03    0.13042E+01   -0.17456E+00 37900   0.642E+00    0.404E+01
DAV:  17    -0.684753768543E+03    0.87477E+00   -0.56279E-01 38120   0.465E+00    0.387E+01
DAV:  18    -0.684194357580E+03    0.55941E+00   -0.11564E-01 39200   0.229E+00    0.370E+01
DAV:  19    -0.683718124435E+03    0.47623E+00   -0.68945E-02 38150   0.198E+00    0.352E+01
DAV:  20    -0.683409629439E+03    0.30849E+00   -0.58410E-02 37920   0.151E+00    0.337E+01
DAV:  21    -0.683224471308E+03    0.18516E+00   -0.28188E-02 38520   0.111E+00    0.327E+01
DAV:  22    -0.682779190037E+03    0.44528E+00   -0.10034E-01 37150   0.260E+00    0.303E+01
DAV:  23    -0.682076674833E+03    0.70252E+00   -0.39519E-01 37270   0.520E+00    0.257E+01
DAV:  24    -0.681571550488E+03    0.50512E+00   -0.39583E-01 37920   0.477E+00    0.215E+01
DAV:  25    -0.681340141612E+03    0.23141E+00   -0.16342E-01 37570   0.315E+00    0.185E+01
DAV:  26    -0.681073469307E+03    0.26667E+00   -0.16859E-01 37090   0.342E+00    0.155E+01
DAV:  27    -0.680859083596E+03    0.21439E+00   -0.20209E-01 37560   0.347E+00    0.125E+01
DAV:  28    -0.680596129138E+03    0.26295E+00   -0.40505E-01 37070   0.528E+00    0.771E+00
DAV:  29    -0.680568898818E+03    0.27230E-01   -0.93049E-02 39590   0.175E+00    0.674E+00
DAV:  30    -0.680468863256E+03    0.10004E+00   -0.20175E-01 36950   0.351E+00    0.367E+00
DAV:  31    -0.680446160998E+03    0.22702E-01   -0.11450E-01 39190   0.200E+00    0.188E+00
DAV:  32    -0.680440895773E+03    0.52652E-02   -0.17171E-02 39240   0.764E-01    0.144E+00
DAV:  33    -0.680435360197E+03    0.55356E-02   -0.17535E-02 37390   0.797E-01    0.624E-01
DAV:  34    -0.680433381671E+03    0.19785E-02   -0.83197E-03 38630   0.640E-01    0.125E-01
DAV:  35    -0.680433759581E+03   -0.37791E-03   -0.17417E-03 36440   0.258E-01    0.170E-01
DAV:  36    -0.680433636298E+03    0.12328E-03   -0.46605E-04 30760   0.151E-01    0.857E-02
DAV:  37    -0.680433630213E+03    0.60845E-05   -0.11122E-04 22270   0.771E-02
   1 F= -.68043363E+03 E0= -.68043363E+03  d E =-.111174E-13  mag=     6.0000
